# Searches of neighbouring compositions: MnSnOF6

DFT here is VASP in r²SCAN+rVV10. “The potential” is a learned interatomic potential.

MnF3, as DFT relaxed it:
C2/c; a 8.908, b 5.091, c 5.373, α 90.0, β 124.2, γ 90.0
Mn 4d 0.250 0.250 0.500
F 4e 0.000 0.650 0.750
F 8f 0.201 0.043 0.755
Mn has 6 F at 1.87–1.96 Å.

The relaxation of MnF3 on the coarser k-mesh, printed by the script:
step  energy/eV  volume/Å³  force/(eV/Å)  pressure/GPa  cycles
   1   -71.8471    109.342        0.0264        -1.186      21
   2  -71.85827    107.169        0.0337        -0.447      14
   3  -71.87564    103.162        0.0989        -0.623      15
   4   -71.8787    103.193        0.0645         0.586      14
   5  -71.88763    102.709        0.0421         0.166      15
   6  -71.89044    100.751        0.0552        -0.621      16
   7  -71.89199    100.645        0.0103         0.047      15
   8  -71.89225    100.751        0.0073         0.029      14

VASP's OSZICAR for MnF3, on the final 8×8×8 k-mesh:
       N       E                     dE             d eps       ncg     rms          rms(c)
DAV:   1     0.138073794184E+04    0.13807E+04   -0.43695E+04 46069   0.246E+03
DAV:   2     0.923491000810E+02   -0.12884E+04   -0.12068E+04 47154   0.121E+03
DAV:   3    -0.101098135855E+03   -0.19345E+03   -0.18076E+03 57973   0.456E+02
DAV:   4    -0.112305786700E+03   -0.11208E+02   -0.10816E+02 58223   0.122E+02
DAV:   5    -0.112732571073E+03   -0.42678E+00   -0.41606E+00 55384   0.200E+01
DAV:   6    -0.112762940748E+03   -0.30370E-01   -0.30075E-01 57568   0.547E+00    0.232E+01
DAV:   7    -0.745575987395E+02    0.38205E+02   -0.29384E+01 47920   0.114E+02    0.124E+01
DAV:   8    -0.718637233541E+02    0.26939E+01   -0.13370E+01 56776   0.786E+01    0.593E+00
DAV:   9    -0.719434950886E+02   -0.79772E-01   -0.51576E-01 54231   0.981E+00    0.423E+00
DAV:  10    -0.718446140508E+02    0.98881E-01   -0.66065E-01 48016   0.119E+01    0.171E+00
DAV:  11    -0.718802075607E+02   -0.35594E-01   -0.52731E-02 50168   0.505E+00    0.580E-01
DAV:  12    -0.718834108716E+02   -0.32033E-02   -0.99143E-03 54248   0.260E+00    0.272E-01
DAV:  13    -0.718852936581E+02   -0.18828E-02   -0.32824E-03 53752   0.133E+00    0.948E-02
DAV:  14    -0.718856652725E+02   -0.37161E-03   -0.38250E-04 52424   0.824E-01    0.869E-02
DAV:  15    -0.718856957163E+02   -0.30444E-04   -0.18099E-04 56648   0.261E-01    0.394E-02
DAV:  16    -0.718857107417E+02   -0.15025E-04   -0.49023E-05 52208   0.136E-01    0.176E-02
DAV:  17    -0.718857048438E+02    0.58979E-05   -0.35677E-06 27632   0.654E-02    0.970E-03
DAV:  18    -0.718857234844E+02   -0.18641E-04   -0.46082E-06 26112   0.718E-02    0.375E-03
DAV:  19    -0.718857279749E+02   -0.44905E-05   -0.10381E-06 21640   0.395E-02    0.211E-03
DAV:  20    -0.718857269123E+02    0.10626E-05   -0.12353E-06 22520   0.280E-02
   1 F= -.71885727E+02 E0= -.71884528E+02  d E =-.239870E-02  mag=     8.0000

SnF4, as DFT relaxed it:
I4/mmm; a 4.067, b 4.067, c 7.699, α 90.0, β 90.0, γ 90.0
Sn 2a 0.000 0.000 0.000
F 4e 0.000 0.000 0.755
F 4c 0.500 0.000 0.000
Sn has 6 F at 1.89–2.03 Å.

The relaxation of SnF4 on the coarser k-mesh, printed by the script:
step  energy/eV  volume/Å³  force/(eV/Å)  pressure/GPa  cycles
   1  -48.77392      69.82        0.0803        -1.944       8
   2  -48.79527     68.429        0.0442        -1.479      11
   3  -48.82837     65.892        0.0393        -0.676      11
   4    -48.841     63.399        0.1146          0.47      10
   5   -48.8415      63.66        0.0203          0.11       8

VASP's OSZICAR for SnF4, on the final 7×7×6 k-mesh:
       N       E                     dE             d eps       ncg     rms          rms(c)
DAV:   1    -0.488436211012E+02   -0.48844E+02   -0.11081E+00  9792   0.336E+01    0.158E+00
DAV:   2    -0.488415600262E+02    0.20611E-02   -0.69490E-02 10496   0.425E+00    0.113E+00
DAV:   3    -0.488412252901E+02    0.33474E-03   -0.71891E-03 10520   0.201E+00    0.453E-01
DAV:   4    -0.488414533693E+02   -0.22808E-03   -0.14096E-03 11764   0.754E-01    0.105E-01
DAV:   5    -0.488414528737E+02    0.49556E-06   -0.11507E-04 11612   0.249E-01    0.279E-02
DAV:   6    -0.488414437424E+02    0.91313E-05   -0.22524E-05 11880   0.119E-01    0.137E-02
DAV:   7    -0.488414429749E+02    0.76753E-06   -0.32001E-06  7116   0.374E-02
   1 F= -.48841443E+02 E0= -.48841443E+02  d E =-.850782E-18

Mn2F7, as DFT relaxed it:
P21; a 7.171, b 4.946, c 12.740, α 90.0, β 97.4, γ 90.0
Mn 2a 0.527 0.255 0.610
Mn 2a 0.578 0.771 0.823
Mn 2a 0.923 0.271 0.178
Mn 2a 0.975 0.754 0.390
F 2a 0.510 0.449 0.310
F 2a 0.541 0.064 0.888
F 2a 0.673 0.154 0.178
F 2a 0.723 0.870 0.384
F 2a 0.653 0.588 0.933
F 2a 0.559 0.540 0.522
F 2a 0.613 0.471 0.737
F 2a 0.901 0.441 0.313
F 2a 0.855 0.571 0.119
F 2a 0.774 0.130 0.600
F 2a 0.823 0.883 0.804
F 2a 0.942 0.101 0.064
F 2a 0.999 0.967 0.260
F 2a 0.048 0.041 0.476
Mn has 6 F at 1.69–2.03 Å.

The relaxation of Mn2F7 on the coarser k-mesh, printed by the script:
step   energy/eV  volume/Å³  force/(eV/Å)  pressure/GPa  cycles
   1  -304.21079    457.997        0.3776        -1.112      23
   2  -304.23023    448.893         0.372        -0.819      11
   3  -304.25838    445.052        0.0491         0.106      15
   4  -304.26003    448.573        0.1036         0.317      11
   5  -304.26046    451.114        0.0379        -0.125      14
   6  -304.26139     448.91        0.0551        -0.137      13
   7  -304.26374    448.023        0.0135         0.007      13

VASP's OSZICAR for Mn2F7, on the final 5×3×2 k-mesh:
       N       E                     dE             d eps       ncg     rms          rms(c)
DAV:   1     0.101936949052E+05    0.10194E+05   -0.14536E+05 11682   0.256E+03
DAV:   2     0.219111670490E+04   -0.80026E+04   -0.75132E+04 13016   0.122E+03
DAV:   3     0.674736533983E+02   -0.21236E+04   -0.19480E+04 18040   0.792E+02
DAV:   4    -0.401432819618E+03   -0.46891E+03   -0.41230E+03 19128   0.445E+02
DAV:   5    -0.484563560941E+03   -0.83131E+02   -0.77675E+02 18080   0.272E+02
DAV:   6    -0.497834743197E+03   -0.13271E+02   -0.12936E+02 19256   0.867E+01    0.532E+01
DAV:   7    -0.317974203295E+03    0.17986E+03   -0.13383E+02 17248   0.132E+02    0.272E+01
DAV:   8    -0.303637035161E+03    0.14337E+02   -0.80085E+01 18808   0.107E+02    0.155E+01
DAV:   9    -0.304891698769E+03   -0.12547E+01   -0.11232E+01 18328   0.672E+01    0.109E+01
DAV:  10    -0.304203910672E+03    0.68779E+00   -0.11505E+00 19416   0.199E+01    0.783E+00
DAV:  11    -0.304288399268E+03   -0.84489E-01   -0.29647E+00 18696   0.265E+01    0.643E+00
DAV:  12    -0.304204581889E+03    0.83817E-01   -0.10785E+00 17552   0.233E+01    0.175E+00
DAV:  13    -0.304238297272E+03   -0.33715E-01   -0.19182E-01 18152   0.685E+00    0.786E-01
DAV:  14    -0.304247206909E+03   -0.89096E-02   -0.22057E-02 19128   0.312E+00    0.517E-01
DAV:  15    -0.304249426035E+03   -0.22191E-02   -0.51535E-03 19104   0.126E+00    0.272E-01
DAV:  16    -0.304251320980E+03   -0.18949E-02   -0.34218E-03 18960   0.802E-01    0.132E-01
DAV:  17    -0.304251432697E+03   -0.11172E-03   -0.71551E-04 17552   0.367E-01    0.758E-02
DAV:  18    -0.304251427640E+03    0.50568E-05   -0.25881E-04 16344   0.250E-01    0.292E-02
DAV:  19    -0.304251445262E+03   -0.17622E-04   -0.67640E-05  9832   0.121E-01    0.169E-02
DAV:  20    -0.304251448810E+03   -0.35476E-05   -0.73391E-06  6544   0.687E-02
   1 F= -.30425145E+03 E0= -.30425082E+03  d E =-.126100E-02  mag=    28.0000

Mn2F5, as DFT relaxed it:
P-1; a 5.234, b 5.401, c 7.421, α 108.1, β 97.6, γ 108.8
Mn 1a 0.000 0.000 0.000
Mn 1g 0.000 0.500 0.500
Mn 2i 0.536 0.765 0.233
F 2i 0.878 0.113 0.261
F 2i 0.286 0.357 0.038
F 2i 0.323 0.706 0.436
F 2i 0.277 0.907 0.120
F 2i 0.790 0.621 0.349
Mn has 6 F at 1.87–2.33 Å.

The relaxation of Mn2F5 on the coarser k-mesh, printed by the script:
step   energy/eV  volume/Å³  force/(eV/Å)  pressure/GPa  cycles
   1  -132.76287    184.229        0.3386        -0.426      20
   2  -132.79438    180.564        0.1702         0.892      12
   3  -132.71711    186.814        0.5442        -0.605      16
   4  -132.80714    182.537        0.0648        -0.141      15
   5     -132.81    182.024        0.0134         0.649      11
   6  -132.80966    182.837        0.0178        -0.088      14
   7  -132.81022    182.418        0.0064         0.176      12

VASP's OSZICAR for Mn2F5, on the final 5×5×4 k-mesh:
       N       E                     dE             d eps       ncg     rms          rms(c)
DAV:   1     0.373027629639E+04    0.37303E+04   -0.64677E+04 22235   0.263E+03
DAV:   2     0.668117921570E+03   -0.30622E+04   -0.29216E+04 23289   0.120E+03
DAV:   3    -0.563649237320E+02   -0.72448E+03   -0.66673E+03 32762   0.727E+02
DAV:   4    -0.183309373581E+03   -0.12694E+03   -0.11614E+03 34080   0.329E+02
DAV:   5    -0.198127884902E+03   -0.14819E+02   -0.14186E+02 33984   0.118E+02
DAV:   6    -0.200015303744E+03   -0.18874E+01   -0.18090E+01 34112   0.411E+01    0.297E+01
DAV:   7    -0.135804981899E+03    0.64210E+02   -0.62198E+01 30576   0.120E+02    0.180E+01
DAV:   8    -0.133084072889E+03    0.27209E+01   -0.16689E+01 33320   0.494E+01    0.104E+01
DAV:   9    -0.132829976072E+03    0.25410E+00   -0.30697E+00 33889   0.315E+01    0.621E+00
DAV:  10    -0.132805976905E+03    0.23999E-01   -0.54127E-01 32896   0.101E+01    0.417E+00
DAV:  11    -0.132788520799E+03    0.17456E-01   -0.76896E-01 26080   0.133E+01    0.130E+00
DAV:  12    -0.132806719077E+03   -0.18198E-01   -0.12816E-01 33608   0.585E+00    0.713E-01
DAV:  13    -0.132809697032E+03   -0.29780E-02   -0.13309E-02 34192   0.215E+00    0.425E-01
DAV:  14    -0.132811245438E+03   -0.15484E-02   -0.67635E-03 31432   0.211E+00    0.191E-01
DAV:  15    -0.132811718030E+03   -0.47259E-03   -0.99340E-04 34456   0.507E-01    0.124E-01
DAV:  16    -0.132811770713E+03   -0.52683E-04   -0.33403E-04 31464   0.389E-01    0.513E-02
DAV:  17    -0.132811758754E+03    0.11958E-04   -0.89472E-05 30310   0.132E-01    0.222E-02
DAV:  18    -0.132811787180E+03   -0.28426E-04   -0.46263E-05 26624   0.922E-02    0.640E-03
DAV:  19    -0.132811794474E+03   -0.72943E-05   -0.22964E-06 13240   0.390E-02    0.485E-03
DAV:  20    -0.132811792653E+03    0.18218E-05   -0.22305E-06 12664   0.315E-02
   1 F= -.13281179E+03 E0= -.13281179E+03  d E =-.554320E-06  mag=    18.0000

O, as DFT relaxed it:
C2/m; a 5.628, b 3.272, c 4.215, α 90.0, β 121.6, γ 90.0
O 4i 0.521 0.500 0.156
O–O contacts of 1.21 Å.

The relaxation of O on the coarser k-mesh, printed by the script:
step  energy/eV  volume/Å³  force/(eV/Å)  pressure/GPa  cycles
   1    -11.602     37.096        1.6861          -3.3      19
   2   -11.6032     36.359        1.6812        -3.323      12
   3   -11.6108     32.084        1.4125         -2.62      13
   4  -11.61164     31.813        1.3278         3.004      12
   5  -11.62405     36.474        0.3525        -0.935      14
   6  -11.62739     34.811        0.1658        -0.515      12
   7  -11.62689     31.366        0.0635          0.44      13
   8  -11.63092     33.064        0.2554        -0.515      13
   9  -11.63252     32.194          0.31        -0.506      11
  10  -11.63317      32.34        0.2846         0.635      12
  11  -11.63546     32.888        0.1296        -0.302      12
  12  -11.63578     32.996        0.1049        -0.259      11
  13  -11.63597     33.188        0.0408        -0.013      12
  14  -11.63599     33.132        0.0681        -0.212      12
  15  -11.63602     33.067        0.0033        -0.077      12

VASP's OSZICAR for O, on the final 13×12×9 k-mesh:
       N       E                     dE             d eps       ncg     rms          rms(c)
DAV:   1     0.924235187546E+02    0.92424E+02   -0.59968E+03 53452   0.733E+02
DAV:   2    -0.907791549631E+01   -0.10150E+03   -0.86574E+02 66642   0.289E+02
DAV:   3    -0.157691580353E+02   -0.66912E+01   -0.65895E+01 77135   0.691E+01
DAV:   4    -0.158821616989E+02   -0.11300E+00   -0.11291E+00 70098   0.115E+01
DAV:   5    -0.158847937027E+02   -0.26320E-02   -0.26316E-02 74327   0.192E+00
DAV:   6    -0.158848735420E+02   -0.79839E-04   -0.79832E-04 71868   0.349E-01    0.607E+00
DAV:   7    -0.115517171239E+02    0.43332E+01   -0.76151E-01 62070   0.124E+01    0.411E+00
DAV:   8    -0.116418191329E+02   -0.90102E-01   -0.29687E-01 72993   0.553E+00    0.193E+00
DAV:   9    -0.116138669820E+02    0.27952E-01   -0.87754E-02 82262   0.281E+00    0.983E-01
DAV:  10    -0.116348087841E+02   -0.20942E-01   -0.29323E-02 63256   0.196E+00    0.320E-01
DAV:  11    -0.116356508221E+02   -0.84204E-03   -0.21245E-03 70067   0.524E-01    0.127E-01
DAV:  12    -0.116357506184E+02   -0.99796E-04   -0.32597E-04 62289   0.226E-01    0.687E-02
DAV:  13    -0.116358714025E+02   -0.12078E-03   -0.10593E-04 60684   0.107E-01    0.123E-02
DAV:  14    -0.116358758479E+02   -0.44454E-05   -0.63748E-06 76452   0.201E-02    0.783E-03
DAV:  15    -0.116358775286E+02   -0.16807E-05   -0.58867E-06 61994   0.245E-02    0.395E-03
DAV:  16    -0.116358774535E+02    0.75158E-07   -0.82432E-07 63200   0.829E-03
   1 F= -.11635877E+02 E0= -.11635877E+02  d E =-.857000E-19  mag=     2.0000

The lowest of them:
R3c; a 16.295, b 16.295, c 9.910, α 90.0, β 90.0, γ 120.0
Mn 18b 0.947 0.756 0.333
Sn 18b 0.855 0.576 0.028
O 6a 0.000 0.000 0.446
O 6a 0.000 0.000 0.068
F 18b 0.875 0.827 0.269
F 18b 0.508 0.651 0.679
F 18b 0.970 0.674 0.684
F 18b 0.540 0.571 0.039
F 18b 0.052 0.858 0.209
F 18b 0.975 0.507 0.287
Mn has 6 F at 2.09–2.13 Å; Sn has 6 F at 1.94–1.96 Å; O–O contacts of 1.21 Å.

The lowest states of the two searches for Mn3Sn3O4F18, in the potential:
group  atoms  Å³/atom  meV/atom
P1        56    14.55       0.0
P1        56    14.07       3.1
P1        28    14.53       3.5
P1        56    14.23       3.6
P1        56    14.54       3.6
P1        28    14.52       3.6
P1        56    14.21       5.1
P1        56    14.42       5.4
P1        56    14.03       6.0
P1        56    14.27       6.5
P1        56    14.12       7.6
P1        56    14.22       8.0

The lowest of them:
P1; a 8.130, b 11.072, c 11.102, α 63.0, β 69.9, γ 69.8
Mn 0.266 0.394 0.321
Mn 0.609 0.293 0.737
Mn 0.992 0.491 0.926
Mn 0.254 0.911 0.817
Mn 0.612 0.799 0.238
Mn 0.997 0.981 0.422
Sn 0.115 0.803 0.224
Sn 0.357 0.166 0.114
Sn 0.764 0.388 0.325
Sn 0.138 0.252 0.716
Sn 0.352 0.676 0.623
Sn 0.761 0.886 0.826
O 0.575 0.517 0.941
O 0.839 0.251 0.022
O 0.453 0.567 0.016
O 0.739 0.213 0.134
O 0.681 0.969 0.417
O 0.808 0.632 0.630
O 0.540 0.043 0.449
O 0.858 0.578 0.547
F 0.353 0.799 0.236
F 0.189 0.599 0.806
F 0.041 0.397 0.792
F 0.009 0.388 0.319
F 0.826 0.689 0.851
F 0.698 0.821 0.028
F 0.341 0.062 0.023
F 0.533 0.506 0.696
F 0.190 0.602 0.269
F 0.028 0.786 0.418
F 0.823 0.456 0.122
F 0.683 0.582 0.303
F 0.520 0.265 0.946
F 0.528 0.382 0.322
F 0.203 0.818 0.032
F 0.378 0.282 0.198
F 0.156 0.319 0.047
F 0.026 0.997 0.204
F 0.238 0.102 0.641
F 0.208 0.082 0.298
F 0.880 0.795 0.222
F 0.008 0.874 0.827
F 0.848 0.190 0.356
F 0.694 0.332 0.525
F 0.290 0.579 0.547
F 0.558 0.015 0.185
F 0.111 0.088 0.884
F 0.373 0.252 0.725
F 0.824 0.949 0.623
F 0.701 0.078 0.808
F 0.527 0.756 0.454
F 0.516 0.901 0.822
F 0.889 0.278 0.711
F 0.400 0.771 0.717
F 0.175 0.851 0.557
F 0.179 0.375 0.522
Mn has 5 or 6 F at 2.02–2.28 Å; Sn has 6 F at 1.89–1.99 Å; O–O contacts of 1.20 Å.

The lowest states of the two searches for MnSnF6, in the potential:
group  atoms  Å³/atom  meV/atom
R-3        8    14.27       0.0
R-3        8    14.27       0.0
P21/c     16    14.79       2.3
P21/c     16    14.78       2.3
P42/n     32    15.08       3.7
P42/n     32    15.09       3.7
Pn-3      32    15.23       4.7
P-31c     16    13.76       5.5
P-31c     16    13.75       5.5
R3        16    13.61       6.0
R3        16    13.61       6.0
P-31c     16    13.46       6.6

The lowest of them:
R-3; a 5.276, b 5.276, c 14.204, α 90.0, β 90.0, γ 120.0
Mn 3a 0.000 0.000 0.000
Sn 3b 0.333 0.667 0.167
F 18f 0.013 0.388 0.247
Mn has 6 F at 2.10 Å; Sn has 6 F at 1.96 Å.

The lowest states of the two searches for MnF3, in the potential:
group  atoms  Å³/atom  meV/atom
C2/c       8    12.24       0.0
C2/c       8    12.25       0.0
C2/c       8    12.24       0.3
C2/c       8    12.22       0.3
P-1       16    12.60       3.0
Pnma      16    12.67       3.5
Pnma      16    12.67       3.5
Pnma      16    12.67       4.3
P42/n     32    12.83       5.6
P2/c      32    12.91       6.2
C2/m      16    12.98       6.6
C2/m      16    12.98       6.6

The lowest of them:
C2/c; a 8.798, b 4.969, c 5.481, α 90.0, β 125.2, γ 90.0
Mn 4d 0.750 0.250 0.000
F 8f 0.190 0.956 0.264
F 4e 0.500 0.128 0.750
Mn has 6 F at 1.81–2.07 Å.
